# Band alignment by G₀W₀ for InTeCl7: In4TeCl16

Its self-consistent runs, the preliminary ones and those for corrections included. Energies and band edges depend on the cutoff and k-points, and different programs and functionals share no zero. A gap that is reported also takes in k-points off these meshes
| Program | Functional | Cutoff (eV) | Cell | Å³/atom | k-points | Energy (eV) | Band edges on its mesh (eV) | Pressure (GPa) | Largest force (eV/Å) |
| --- | --- | --- | --- | --- | --- | --- | --- | --- | --- |
| Our DFT code | r2scan+rvv10 | 500 | In2Te2Cl14 | 26.939 | 10 | −40383.94639 | 2.1450 5.3562 | 0.005 | 0.0241 |
| Our DFT code | r2scan+rvv10 | 500 | In2Te2Cl14 | 26.939 | 31 | −40383.94680 | 2.1662 5.3375 | 0.004 | 0.0241 |
| Our DFT code | r2scan+rvv10 | 500 | In2Te2Cl14 | 26.939 | 10 | −40383.94639 | 2.1450 5.3562 |  |  |
| Our DFT code | r2scan+rvv10 | 500 | Cl28Te4In4 | 50.629 | 4 | −80767.04833 | −2.4899 0.7827 | −0.041 | 0.0045 |
| Our DFT code | r2scan+rvv10 | 500 | Cl28Te4In4 | 50.629 | 4 | −80767.04013 | −2.4898 0.7829 | −0.040 | 0.0046 |
| Our DFT code | r2scan+rvv10 | 500 | In2Te2Cl14 | 26.939 | 14 | −40383.94639 | 2.1450 5.3562 | 0.005 | 0.0241 |
| Our DFT code | r2scan+rvv10 | 500 | Cl42Te6In6 | 56.178 | 4 | −121150.05640 | −2.8630 0.3376 | 0.024 | 0.0122 |
| Our DFT code | r2scan+rvv10 | 500 | Cl42Te6In6 | 56.178 | 4 | −121150.04329 | −2.8630 0.3378 | 0.025 | 0.0119 |
| Our DFT code | r2scan+rvv10 | 500 | In2Te2Cl14 | 26.939 | 16 | −40383.94639 | 2.1711 5.3375 | 0.005 | 0.0241 |
| Our DFT code | r2scan+rvv10 | 500 | Cl28Te4In4 | 51.133 | 4 | −80766.78378 | −2.4134 0.8435 | −0.014 | 0.0082 |
| Our DFT code | r2scan+rvv10 | 500 | Cl28Te4In4 | 51.133 | 4 | −80766.77378 | −2.4132 0.8437 | −0.013 | 0.0082 |
| Our DFT code | r2scan+rvv10 | 500 | In2Te2Cl14 | 26.939 | 19 | −40383.94638 | 2.1508 5.3801 | 0.005 | 0.0241 |
| Our DFT code | r2scan+rvv10 | 500 | Cl28Te4In4 | 59.379 | 4 | −80766.16029 | −3.1861 0.0296 | 0.006 | 0.0098 |
| Our DFT code | r2scan+rvv10 | 500 | Cl28Te4In4 | 59.379 | 4 | −80766.15593 | −3.1853 0.0297 | 0.007 | 0.0096 |
| Our DFT code | r2scan+rvv10 | 500 | In2Te2Cl14 | 26.939 | 19 | −40383.94639 | 2.1643 5.3375 | 0.005 | 0.0241 |
| Our DFT code | r2scan+rvv10 | 500 | Cl42Te6In6 | 42.733 | 4 | −121150.99009 | −1.5110 1.7304 | −0.030 | 0.0235 |
| Our DFT code | r2scan+rvv10 | 500 | Cl42Te6In6 | 42.733 | 4 | −121150.98031 | −1.5109 1.7306 | −0.029 | 0.0234 |
| Our DFT code | r2scan+rvv10 | 500 | In2Te2Cl14 | 26.939 | 7 | −40383.94676 | 2.1432 5.3375 | 0.004 | 0.0240 |
| VASP | r2scan+rvv10 | 600 | In2Te2Cl14 | 26.939 | 10 | −194.43316 |  | 0.037 | 0.0194 |
